# Phonons of YGa2B3O9 in DFT: Y3Ga5B8O24

Calculated with VASP (r²SCAN+rVV10) and phonopy.

## The displacements

| Run | Atom | Displacement (Å) | Energy above the undisplaced cell (meV) | Restoring force over displacement (eV/Å²) | Electronic steps |
| --- | --- | --- | --- | --- | --- |
| 1 | B 1 | −0.0052 −0.0091 0.0170 | 5.49 | 25.702 | 16 |
| 2 | B 4 | −0.0052 −0.0091 0.0170 | 5.55 | 25.502 | 20 |
| 3 | B 7 | −0.0052 −0.0091 0.0170 | 5.40 | 25.046 | 20 |
| 4 | O 10 | 0.0000 −0.0200 0.0000 | 7.92 | 38.319 | 16 |
| 5 | O 10 | 0.0173 0.0100 0.0000 | 6.48 | 30.111 | 16 |
| 6 | O 10 | −0.0052 −0.0091 0.0170 | 4.23 | 18.913 | 17 |
| 7 | O 19 | 0.0000 −0.0200 0.0000 | 3.30 | 14.718 | 18 |
| 8 | O 19 | 0.0173 0.0100 0.0000 | 6.74 | 32.179 | 19 |
| 9 | O 19 | −0.0052 −0.0091 0.0170 | 3.63 | 16.621 | 16 |
| 10 | O 22 | 0.0000 −0.0200 0.0000 | 7.10 | 34.082 | 20 |
| 11 | O 22 | 0.0173 0.0100 0.0000 | 3.37 | 15.046 | 13 |
| 12 | O 22 | −0.0052 −0.0091 0.0170 | 2.48 | 10.565 | 12 |
| 13 | Ga 37 | −0.0052 −0.0091 0.0170 | 4.04 | 16.893 | 19 |
| 14 | Ga 40 | −0.0052 −0.0091 0.0170 | 3.40 | 15.920 | 16 |
| 15 | Y 43 | −0.0052 −0.0091 0.0170 | 3.57 | 15.933 | 21 |
| 16 | B 1 | 0.0052 0.0091 −0.0170 | 5.61 | 25.983 | 16 |
| 17 | B 4 | 0.0052 0.0091 −0.0170 | 5.58 | 26.182 | 19 |
| 18 | B 7 | 0.0052 0.0091 −0.0170 | 5.33 | 24.511 | 21 |
| 19 | O 10 | 0.0000 0.0200 0.0000 | 7.61 | 35.590 | 20 |
| 20 | O 10 | −0.0173 −0.0100 0.0000 | 6.75 | 32.224 | 13 |
| 21 | O 10 | 0.0052 0.0091 −0.0170 | 4.10 | 18.846 | 18 |
| 22 | O 19 | 0.0000 0.0200 0.0000 | 3.37 | 14.834 | 21 |
| 23 | O 19 | −0.0173 −0.0100 0.0000 | 6.49 | 30.137 | 21 |
| 24 | O 19 | 0.0052 0.0091 −0.0170 | 3.71 | 16.233 | 18 |
| 25 | O 22 | 0.0000 0.0200 0.0000 | 6.88 | 31.822 | 16 |
| 26 | O 22 | −0.0173 −0.0100 0.0000 | 3.40 | 15.090 | 16 |
| 27 | O 22 | 0.0052 0.0091 −0.0170 | 2.56 | 10.722 | 21 |
| 28 | Ga 37 | 0.0052 0.0091 −0.0170 | 3.20 | 15.572 | 21 |
| 29 | Ga 40 | 0.0052 0.0091 −0.0170 | 4.28 | 17.438 | 20 |
| 30 | Y 43 | 0.0052 0.0091 −0.0170 | 3.57 | 15.976 | 17 |

## The run that the report quotes

```
DAV:  10    -0.469838210786E+03    0.18440E-03   -0.15858E-04  8352   0.152E-01    0.507E-02
DAV:  11    -0.469838074328E+03    0.13646E-03   -0.51163E-05  8392   0.333E-02    0.173E-02
DAV:  12    -0.469838062562E+03    0.11766E-04   -0.35197E-06  5232   0.156E-02    0.135E-02
DAV:  13    -0.469837998255E+03    0.64307E-04   -0.13166E-06  4944   0.225E-02    0.104E-02
DAV:  14    -0.469838044057E+03   -0.45802E-04   -0.79747E-07  4472   0.666E-03    0.767E-03
DAV:  15    -0.469838030936E+03    0.13121E-04   -0.65549E-07  4744   0.391E-03    0.350E-03
DAV:  16    -0.469838031905E+03   -0.96956E-06   -0.36957E-07  4528   0.333E-03
   1 F= -.46983803E+03 E0= -.46983803E+03  d E =-.107054E-40
```

```
  FREE ENERGIE OF THE ION-ELECTRON SYSTEM (eV)
  ---------------------------------------------------
  free  energy   TOTEN  =      -469.83803191 eV

  energy  without entropy=     -469.83803191  energy(sigma->0) =     -469.83803191
 POSITION                                       TOTAL-FORCE (eV/Angst)
 -----------------------------------------------------------------------------------
      2.33329     -6.73563      2.28763        -0.006402     -0.000824      0.004979
      0.00000     -2.69425      2.28763         0.001235      0.002580     -0.004382
      4.66658     -2.69425      2.28763         0.002593      0.002525      0.001756
     -0.00000     -5.38850      5.31233        -0.162750     -0.449986      0.004176
      4.66658     -5.38850      5.31233        -0.006692      0.018707      0.000251
      2.33329     -1.34712      5.31233         0.024622      0.008764      0.000231
      0.00000      0.00000      0.00000        -0.006346     -0.000166     -0.002514
      4.66658     -0.00000      0.00000         0.003960     -0.019944      0.003539
      2.33329     -4.04137      0.00000         0.002648      0.010842     -0.002844
      0.58143     -4.16772      5.25235         0.208695      0.767211      0.032592
      5.24801     -4.14772      5.25235        -0.002363     -0.010759     -0.001911
      2.91472     -8.18910      5.25235        -0.003700     -0.010725     -0.003049
     -1.36526     -5.50535      5.25235        -0.090735     -0.031896      0.005126
      3.30131     -5.50535      5.25235         0.014623     -0.000703     -0.003556
      0.96803     -1.46397      5.25235        -0.017181     -0.057413      0.006032
      0.78382     -6.51243      5.25235         0.016115     -0.164524     -0.002664
     -1.54947    -10.55380      5.25235         0.035166     -0.027070      0.001854
      3.11711     -2.47105      5.25235        -0.017874     -0.006474     -0.002056
      0.96803     -6.61878      2.34761         0.001767      0.001668     -0.003851
      5.63461      1.46397      2.34761        -0.001078      0.000776      0.001896
      3.30132     -2.57740      2.34761        -0.002398      0.000752      0.002944
      6.30959     -2.84578      0.00000         0.002952     -0.000729     -0.001061
      3.97630      1.19559      0.00000        -0.014635     -0.003756     -0.021137
      1.64301     -2.84578      0.00000         0.000320     -0.003354      0.007144
      1.38055     -0.00000      0.00000         0.009992      0.008596     -0.009299
      6.04713     -0.00000      0.00000        -0.002540      0.003626      0.000064
      3.71384     -4.04138      0.00000         0.000626     -0.006910      0.004316
      2.91473      0.10635      2.34761         0.000421      0.000688      0.000128
      0.58144     -3.93503      2.34761         0.000574      0.005791      0.009120
      5.24802     -3.93503      2.34761        -0.001084     -0.000382      0.000958
      3.11712     -5.61170      2.34761         0.003664      0.005716      0.003165
      0.78383     -1.57032      2.34761         0.002003     -0.000938      0.003479
      5.45040     -1.57032      2.34761         0.001145      0.002163     -0.000691
      1.64301     -5.23697      0.00000         0.001018     -0.003715     -0.002401
      6.30959      2.84578      0.00000        -0.001290      0.002592      0.004641
      3.97630     -1.19559      0.00000         0.007450      0.010053      0.011445
     -0.00000     -5.38850      1.15524        -0.005073     -0.008219     -0.016466
      4.66658     -5.38850      1.15524        -0.000400      0.006277     -0.017214
      2.33329     -1.34712      1.15524         0.001582     -0.008969     -0.023636
      2.33329     -6.73563      6.44472        -0.029450      0.004176     -0.000580
      0.00000     -2.69425      6.44472         0.006323     -0.049496     -0.008900
      4.66658     -2.69425      6.44472         0.017697      0.011132      0.004306
     -0.00000     -8.08275      3.79998         0.001890      0.029977      0.012140
      4.66658      0.00000      3.79998         0.000374     -0.017446      0.005290
      2.33329     -4.04138      3.79998         0.002533     -0.020216     -0.003361
 -----------------------------------------------------------------------------------
    total drift:                               -0.013723     -0.022754     -0.011861
```

## Frequencies at the wave vectors that the supercell holds, in THz

(0.333, 0.333, −0.333): 3.93 4.05 4.42 5.02 5.27 5.29 5.83 6.05 6.97 7.02 7.29 7.48 8.74 8.83 8.85 9.83 10.06 10.13 10.89 11.21 11.36 12.12 12.29 12.59 13.28 13.35 13.46 19.00 19.31 19.32 19.86 20.02 20.04 21.71 22.23 22.23 27.97 28.67 28.68 37.55 37.56 37.82 39.08 39.85 39.87

Further known sources of error: the phonons' missing dipole–dipole term.
